# Excerpts of the magnetic runs: Sr6Eu3Mn2CoCl24 (part 1 of 2)

The nominal charges in Sr6Eu3Mn2CoCl24 are Sr +2, Eu +2, Mn +2, Co +2 and Cl -1.

Starting structure, polymorph F1 (state F2-82), from a relaxation in r²SCAN+rVV10 that didn't meet its tolerances
atoms  volume (Å³ an atom)
36     26.114

Our DFT code, linear response in r²SCAN+U, polymorph F1, in a first state, with U in = Co 4.0 eV, Eu 4.0 eV, Mn 4.0 eV, cell repeated 1×1×1
Crystal: 36 atoms, lattice volume = 940.097 Å³
Mn (atom 24 and its equivalents): n₀ = 5.1821, χ₀ = -0.0440 eV⁻¹, χ = -0.0394 eV⁻¹, U = 2.654 eV
Mn (atom 25 and its equivalents): n₀ = 5.1821, χ₀ = -0.0439 eV⁻¹, χ = -0.0393 eV⁻¹, U = 2.636 eV
Co (atom 26 and its equivalents): n₀ = 7.2292, χ₀ = -0.0763 eV⁻¹, χ = -0.0580 eV⁻¹, U = 4.139 eV
Eu (atom 33 and its equivalents): n₀ = 7.0077, χ₀ = -0.0043 eV⁻¹, χ = -0.0043 eV⁻¹, U = 0.983 eV
Eu (atom 34 and its equivalents): n₀ = 7.0084, χ₀ = -0.0043 eV⁻¹, χ = -0.0043 eV⁻¹, U = 2.974 eV
Eu (atom 35 and its equivalents): n₀ = 7.0074, χ₀ = -0.0045 eV⁻¹, χ = -0.0045 eV⁻¹, U = 1.344 eV

Mean energy of the shell's filled levels (eV), polymorph F1, and the U at which r²SCAN+U meets HSE06: U in + (HSE06 − at U in) / (at U in + 1 − at U in)
element  measured from                       HSE06  at U in  at U in + 1  U (eV)
Eu       the mean of the filled Cl p levels  4.289  3.596    3.1          2.6

Our DFT code, linear response in r²SCAN+U, polymorph F1, in the lowest state of the search below, with U in = Co 4.14 eV, Eu 2.6 eV, Mn 2.65 eV, cell repeated 1×1×1
Crystal: 36 atoms, lattice volume = 940.097 Å³
Mn (atom 24 and its equivalents): n₀ = 5.2065, χ₀ = -0.0527 eV⁻¹, χ = -0.0458 eV⁻¹, U = 2.840 eV
Mn (atom 25 and its equivalents): n₀ = 5.2064, χ₀ = -0.0525 eV⁻¹, χ = -0.0457 eV⁻¹, U = 2.823 eV
Co (atom 26 and its equivalents): n₀ = 7.2255, χ₀ = -0.0747 eV⁻¹, χ = -0.0571 eV⁻¹, U = 4.130 eV
Eu (atom 33 and its equivalents): n₀ = 7.0076, χ₀ = -0.0056 eV⁻¹, χ = -0.0056 eV⁻¹, U = 1.459 eV
Eu (atom 34 and its equivalents): n₀ = 7.0085, χ₀ = -0.0056 eV⁻¹, χ = -0.0055 eV⁻¹, U = 3.929 eV
Eu (atom 35 and its equivalents): n₀ = 7.0072, χ₀ = -0.0059 eV⁻¹, χ = -0.0059 eV⁻¹, U = 1.968 eV

Mean energy of the shell's filled levels (eV), polymorph F1, and the U at which r²SCAN+U meets HSE06: U in + (HSE06 − at U in) / (at U in + 1 − at U in)
element  measured from                       HSE06  at U in  at U in + 1  U (eV)
Eu       the mean of the filled Cl p levels  4.289  4.281    3.79         2.58

U by element, polymorph F1. The U used comes from the state before the last search, as the mean over that element's sites, and the last column is how far it moves when recalculated in that search's lowest state
element  U used (eV)  from              change (eV)
Co       4.14         linear response   -0.01
Eu       2.6          matched to HSE06  -0.02
Mn       2.65         linear response   0.18

Occupation-matrix control in r²SCAN+U, polymorph F1, Mn with 5 electrons: 5 of 5 starts converged (the shell has 1 high-spin filling), and the lowest 5 are listed
start                        above lowest (eV an ion)  gap (eV)  moments (μB)
↑ z2 xz yz x2-y2 xy, ↓ none  0.0000                    0.91      Mn +4.49,+4.50 Co +2.66 Eu |m| 6.89 to 6.89
↑ z2 xz yz xy, ↓ yz          0.0000                    0.90      Mn +4.49,+4.50 Co +2.66 Eu |m| 6.89 to 6.89
↑ z2 xz yz xy, ↓ xy          1.0228                    0.36      Mn +2.74,+4.50 Co +2.66 Eu |m| 6.89 to 6.89
↑ xz yz xy, ↓ yz xy          2.4533                    0.93      Mn +0.93,+0.93 Co +2.65 Eu |m| 6.89 to 6.89
↑ xz yz xy, ↓ xz xy          2.4617                    0.90      Mn +0.93,+0.93 Co +2.66 Eu |m| 6.89 to 6.89

Occupation-matrix control in r²SCAN+U, polymorph F1, Co with 7 electrons: 12 of 12 starts converged (the shell has 10 high-spin fillings), and the lowest 10 are listed
start                            above lowest (eV an ion)  gap (eV)  moments (μB)
↑ z2 xz yz x2-y2 xy, ↓ x2-y2 xy  0.0000                    0.91      Mn +4.49,+4.50 Co +2.66 Eu |m| 6.89 to 6.89
↑ z2 xz yz x2-y2 xy, ↓ z2 x2-y2  0.0000                    0.91      Mn +4.49,+4.50 Co +2.66 Eu |m| 6.89 to 6.89
↑ z2 xz yz x2-y2 xy, ↓ z2 xz     0.0001                    0.91      Mn +4.49,+4.50 Co +2.66 Eu |m| 6.89 to 6.89
↑ z2 xz yz x2-y2 xy, ↓ z2 yz     0.0002                    0.91      Mn +4.49,+4.50 Co +2.66 Eu |m| 6.89 to 6.89
↑ xz yz x2-y2 xy, ↓ xz yz xy     0.0002                    0.91      Mn +4.49,+4.50 Co +2.66 Eu |m| 6.89 to 6.89
↑ z2 xz yz xy, ↓ xz yz xy        0.0003                    0.91      Mn +4.49,+4.50 Co +2.66 Eu |m| 6.89 to 6.89
↑ z2 xz yz x2-y2 xy, ↓ xz xy     0.0005                    0.90      Mn +4.49,+4.50 Co +2.66 Eu |m| 6.89 to 6.89
↑ z2 xz yz x2-y2 xy, ↓ xz yz     0.1653                    0.91      Mn +4.49,+4.50 Co +2.67 Eu |m| 6.89 to 6.90
↑ z2 xz yz x2-y2 xy, ↓ xz x2-y2  0.1656                    0.92      Mn +4.49,+4.50 Co +2.67 Eu |m| 6.89 to 6.90
↑ z2 xz yz x2-y2 xy, ↓ yz xy     0.3556                    0.36      Mn +4.49,+4.50 Co +2.66 Eu |m| 6.89 to 6.89

Occupation-matrix control in r²SCAN+U, polymorph F1, Eu with 7 electrons: 1 of 1 starts converged (its two orbital bases give 1 distinct high-spin filling), and the lowest 1 are listed
start                                              above lowest (eV an ion)  gap (eV)  moments (μB)
↑ x3 y3 z3 x(y2-z2) y(z2-x2) z(x2-y2) xyz, ↓ none  0.0000                    0.90      Mn +4.49,+4.50 Co +2.66 Eu |m| 6.89 to 6.89

U-ramping in r²SCAN+U, polymorph F1
share of U  E (eV)        gap (eV)
0           -86703.2506   0.039
0.1         -86703.02124  0.044
0.2         -86699.00496  0.033
0.4         -86698.57766  0.045
0.6         -86698.19394  0.058
0.8         -86697.85664  0.079
1           -86697.57296  0.162

The routes to the ground state at that U, polymorph F1. Each is named for its start, which the run is free to leave. The fillings tried have the nominal charge's count of electrons, or one within an electron of it. Where none of them beat the state that the search began with, an element's lowest filling is that state's
route                          E (eV)        gap (eV)  moments (μB)
lowest of all                  -86701.49683  0.915     Mn +4.49,-4.49 Co +2.66 Eu +6.89,-6.89,+6.89
each element's lowest filling  -86701.47855  0.905     Mn +4.49,+4.50 Co +2.66 Eu +6.89,+6.89,+6.89
Our code's search              -86701.49683  0.915     Mn +4.49,-4.49 Co +2.66 Eu +6.89,-6.89,+6.89
U-ramping                      -86697.57296  0.162     Mn +4.49,+4.50 Co -2.64 Eu +6.89,-1.00,+6.89

Unlike fillings after relaxation of the cell and atoms in r²SCAN+U+D4, polymorph F1. The spin orders are calculated on filling 1
state      atoms  volume (Å³ an atom)  space group  E (eV)        gap (eV)  moments (μB)
filling 1  36     26.703               P1           -86704.69387  1.683     Mn +4.53,+4.53 Co +2.66 Eu +6.91,+6.90,+6.91
filling 2  36     26.556               P1           -86704.5068   1.55      Mn +4.52,+4.52 Co +2.70 Eu +6.90,+6.90,+6.90

The same in HSE06+D4, polymorph F1
state      E (eV)        gap (eV)  moments (μB)
filling 1  -86520.29561  2.284     Mn +4.52,+4.52 Co +2.63 Eu +6.91,+6.91,+6.91
filling 2  -86520.15817  2.034     Mn +4.50,+4.50 Co +2.67 Eu +6.91,+6.91,+6.91

The primitive cell to which the supercells and wavevectors below refer, and its spins, polymorph F1
a =   6.8913   0.0011   0.0049  (Å; length 6.891)
b =   3.4437   7.8032  -0.0269  (Å; length 8.529)
c =   3.4299   1.1030  17.8760  (Å; length 18.235)
element  fractional position   moment (μB)
Mn       0.3156 0.1055 0.2781  +4.53
Mn       0.7167 0.1265 0.4548  +4.53
Co       0.9858 0.6158 0.3666  +2.66
Eu       0.9715 0.3566 0.6025  +6.91
Eu       0.2904 0.2887 0.0395  +6.90
Eu       0.9482 0.8751 0.1308  +6.91

Collinear spin orders in r²SCAN+U, polymorph F1: the lowest 14 of 34, each against parallel spins in its own supercell (rows of the matrix on the primitive cell)
supercell    spins         above parallel (meV a primitive cell)  gap (eV)
100/020/001  udddudduuudu  -16.458                                1.70
100/011/002  udddudduuudu  -16.455                                1.70
100/011/002  udddddduuuuu  -15.602                                1.70
100/011/002  udduuuduuddd  -13.461                                1.71
100/011/002  ududddduuuuu  -12.779                                1.70
100/010/001  ududdu        -12.293                                1.70
101/010/002  ududuudududd  -11.896                                1.72
101/010/002  uduuuududuuu  -11.726                                1.70
100/010/001  ududud        -11.559                                1.70
100/010/001  uuduuu        -11.296                                1.70
101/010/002  uduuduudddud  -10.254                                1.70
101/010/002  uduudddudduu  -10.168                                1.72
100/011/002  ududddduduuu  -9.955                                 1.71
100/010/001  uududu        -9.626                                 1.71

The order that is called the lowest from here on, polymorph F1
udddudduuudu in 100/011/002
It lies 0.003 meV a primitive cell above udddudduuudu in 100/020/001, and is taken because a near-tie goes to the earlier supercell in a fixed list, and to parallel spins.

Heisenberg fit, E = −Σ J s·s′ over pairs of unit spins within 9.25 Å, polymorph F1: 34 orders, rms energy 8.946 meV, rms miss of an order that is left out 0.442 meV
pair   distance (Å)  pairs a cell  J (meV)         error (meV)
Co–Co  6.89–6.89     1             -0.042          0.127
Co–Co  8.53–8.53     2             0.009           0.036
Co–Eu  4.58–4.58     2             -0.427          0.038
Co–Eu  6.53–6.53     1             not determined
Co–Eu  8.05–8.20     6             not determined
Co–Eu  8.32–8.44     4             not determined
Co–Mn  4.37–4.38     2             -2.089          0.043
Co–Mn  5.18–5.18     2             -0.303          0.051
Co–Mn  5.45–5.46     2             -0.015          0.051
Co–Mn  7.98–7.98     2             -0.005          0.059
Co–Mn  8.34–8.34     2             not determined
Eu–Eu  4.92–4.95     3             0.110           0.025
Eu–Eu  6.89–6.89     3             not determined
Eu–Eu  8.46–8.55     10            not determined
Eu–Eu  9.15–9.15     1             not determined
Eu–Mn  4.44–4.48     3             0.585           0.031
Eu–Mn  5.04–5.05     2             0.492           0.037
Eu–Mn  6.24–6.43     4             -0.011          0.022
Eu–Mn  7.89–8.08     2             not determined
Eu–Mn  8.39–8.56     5             not determined
Eu–Mn  8.75–8.87     3             not determined
Eu–Mn  9.01–9.14     4             not determined
Mn–Mn  4.69–4.69     2             -2.070          0.041
Mn–Mn  6.89–6.89     2             -0.041          0.064
Mn–Mn  8.10–8.10     1             -0.006          0.052
Mn–Mn  8.53–8.53     4             -0.015          0.021
Mn–Mn  8.74–8.74     1             not determined

Our DFT code, HSE06, polymorph F1, the lowest order, run in supercell 100/011/002
Crystal: 72 atoms, lattice volume = 1922.595 Å³
Magnetization: 0.0000 μB (326.0000 up, 326.0000 down)
Absolute magnetization: 68.0553 μB (∫|ρ↑−ρ↓|, with the PAW one-centre terms)
E sigma→0 (E₀):  -173026.610246 eV

Our DFT code, HSE06, polymorph F1, a rival (udddddduuuuu in 100/011/002), run in supercell 100/011/002
Crystal: 72 atoms, lattice volume = 1922.595 Å³
Magnetization: 0.0000 μB (326.0000 up, 326.0000 down)
Absolute magnetization: 68.0689 μB (∫|ρ↑−ρ↓|, with the PAW one-centre terms)
E sigma→0 (E₀):  -173026.609631 eV

That rival above the lowest order, polymorph F1. It is the closest among the orders that fit one supercell with the lowest, kept their moments before the hybrid and differ from it in the fitted pairs' alignments. The hybrid's difference is rounded to a hundredth of a meV
functional  meV a primitive cell
r²SCAN+U    0.853
HSE06       0.310
other orders that lie below that rival in r²SCAN+U and weren't run in HSE06: 1, the nearest within 0.003 meV of the lowest

Classical Monte Carlo on the fitted couplings, without anisotropy, polymorph F1. Those that aren't determined keep the damped fit's own values. The order parameter m is the root of the spins' share in their strongest wavevector, and the other columns are the largest cell's. χ is from the net moment's mean square with nothing subtracted, so in a cell with a net moment it grows with the cell
T (K)  m, 432 spins  m, 1920 spins  m, 3360 spins  C (k_B a spin)  χ (μB/T a spin)  net moment / saturation  wavevector
1.75   0.693         0.590          0.644          0.85            3.51             0.015                    0 0.5 0.25
2.17   0.662         0.547          0.522          1.00            2.75             0.015                    0 0.5 0.25
2.88   0.602         0.488          0.516          1.04            2.25             0.016                    0 0.5 0.25
3.82   0.549         0.508          0.452          0.92            1.81             0.016                    0 0.5 0
5      0.504         0.430          0.388          0.77            1.45             0.017                    0 0.5 0.25
6.26   0.430         0.336          0.316          0.74            1.14             0.017                    0 0.5 0.25
8.31   0.333         0.204          0.169          0.83            0.938            0.017                    0 0.5 0.25
10.3   0.259         0.151          0.122          0.65            0.702            0.017                    0 0.5 0.25
13.6   0.230         0.125          0.098          0.43            0.475            0.016                    0 0.5 0.25

Peaks in that Monte Carlo, polymorph F1
spins  peak of m's variance (K)  maximum of smoothed C (K)  its height (k_B a spin)
432    1.98                      2.88                       1.01
1920   3.12                      1.32                       1.03
3360   5.48                      2.02                       1.05
peak of m's variance for 8 sets of couplings drawn from the fit's errors, each cooled through half as many temperatures, 432 spins (K): 1.4, 0.94, 2.2, 2.19, 1.22, 1.85, 0.87, 1.27
their standard deviation (K): 0.53
m at the lowest temperature (0.651 K), from the smallest cell to the largest: 0.695, 0.784, 0.560
the largest cell's strongest wavevector at the 33 temperatures below the peak: 0 0.5 0.25 at 19; 0 0.5 0.5 at 12; 0 0.5 0 at 2
its highest m there: 0.692, too low to establish an order with one wavevector

The lowest order after its own relaxation in r²SCAN+U+D4, polymorph F1. A supercell has its own k-mesh, so this energy doesn't compare with the primitive cell's
state         atoms  volume (Å³ an atom)  space group  E (eV)         gap (eV)  moments (μB)
lowest order  72     26.717               P1           -173409.36193  1.702     Mn +4.53,-4.53,-4.53,+4.53 Co -2.66,+2.66 Eu -6.91,+6.90,-6.91,+6.91,-6.90,+6.91



Our DFT code, the lowest of the runs with spin–orbit coupling, polymorph F1. Fully relativistic potentials give this energy a zero of its own.
  R²SCAN+U gives a shell that isn't half full too little orbital moment, in an f shell by several times, so its orbital and total
  moments here are unreliable
Magnetization: |M| = 0.0000 μB,  M = (-0.0000, -0.0000, +0.0000) μB
E sigma→0 (E₀):  -173217.955240 eV
--- Hubbard shell moments (per corrected site; Tr N in electrons; μ in μ_B) ---
  shell 0 (Mn): Tr N=5.1947  μ_S=(-0.0000, +3.3772, +3.3772)  μ_L=(+0.0001, +0.0013, +0.0013)  μ=(+0.0001, +3.3785, +3.3785)
  shell 1 (Mn): Tr N=5.1949  μ_S=(-0.0000, -3.3772, -3.3772)  μ_L=(+0.0001, -0.0014, -0.0013)  μ=(+0.0001, -3.3786, -3.3785)
  shell 2 (Co): Tr N=7.2265  μ_S=(+0.0000, -1.9388, -1.9388)  μ_L=(-0.0000, -0.0700, -0.0727)  μ=(-0.0000, -2.0088, -2.0115)
  shell 3 (Eu): Tr N=7.0073  μ_S=(+0.0000, -4.9164, -4.9164)  μ_L=(-0.0001, -0.0052, -0.0050)  μ=(-0.0001, -4.9216, -4.9215)
  shell 4 (Eu): Tr N=7.0083  μ_S=(+0.0000, +4.9162, +4.9162)  μ_L=(-0.0000, +0.0052, +0.0053)  μ=(-0.0000, +4.9214, +4.9214)
  (the other shells' lines are left out)

Our DFT code, high-frequency dielectric tensor by linear response in HSE06, polymorph F1, and the hybrid's share of exact exchange
  2.916   -0.002   -0.001
 -0.002    2.942    0.016
 -0.001    0.016    2.959
3 / trace = 3 / 8.817 = 0.34
Our DFT code warned that the k-mesh looks too coarse for this response.

On the structure relaxed in r2SCAN+EpsX+D4, polymorph F1 (72 atoms, P1, 26.463 Å³ an atom). The gaps are between the points of a coarse k-mesh, and so are upper limits
method and order                E (eV)         gap (eV)  net moment (μB)  moments (μB)
r2SCAN+EpsX+D4, lowest order    -173378.56609  5.529     0.0              Mn +4.56,-4.56,-4.56,+4.56 Co -2.69,+2.69 Eu -6.94,+6.93,-6.94,+6.94,-6.93,+6.94
r2SCAN+EpsX+D4, parallel spins  -173378.52941  5.504     68.0             Mn +4.57,+4.57,+4.57,+4.57 Co +2.69,+2.69 Eu +6.94,+6.93,+6.94,+6.94,+6.93,+6.94
HSE06+D4, lowest order          -173040.69849  2.338     0.0              Mn +4.50,-4.50,-4.50,+4.50 Co -2.61,+2.61 Eu -6.91,+6.91,-6.91,+6.91,-6.91,+6.91

The lowest order's own cell after that relaxation, and its moments over 0.3 μB, polymorph F1
a =  -6.8784  -0.0008  -0.0054  (Å; length 6.878)
b =  -0.0046  15.5394  -0.0678  (Å; length 15.539)
c =   0.0119   6.6825 -17.8549  (Å; length 19.064)
element  fractional position   moment (μB)
Mn       0.9932 0.6925 0.7214  +4.56
Mn       0.4933 0.7899 0.5454  -4.56
Co       0.0218 0.9912 0.6334  -2.69
Eu       0.0494 0.9791 0.3979  -6.94
Eu       0.0452 0.6645 0.9606  +6.93
Eu       0.0493 0.0033 0.8689  -6.94
Mn       0.4932 0.1925 0.7214  -4.56
Mn       0.9933 0.2899 0.5454  +4.56
Co       0.5218 0.4912 0.6334  +2.69
Eu       0.5494 0.4791 0.3979  +6.94
Eu       0.5452 0.1645 0.9606  -6.93
Eu       0.5493 0.5033 0.8689  +6.94

Starting structure, polymorph F3 (state F3-67), from a relaxation in r²SCAN+rVV10 that didn't meet its tolerances
atoms  volume (Å³ an atom)
36     26.793

Our DFT code, linear response in r²SCAN+U, polymorph F3, in a first state, with U in = Co 4.0 eV, Eu 4.0 eV, Mn 4.0 eV, cell repeated 1×1×1
Crystal: 36 atoms, lattice volume = 964.556 Å³
Mn (atom 24 and its equivalents): n₀ = 5.1846, χ₀ = -0.0463 eV⁻¹, χ = -0.0410 eV⁻¹, U = 2.766 eV
Mn (atom 25 and its equivalents): n₀ = 5.1853, χ₀ = -0.0464 eV⁻¹, χ = -0.0411 eV⁻¹, U = 2.774 eV
Co (atom 26 and its equivalents): n₀ = 7.1970, χ₀ = -0.0653 eV⁻¹, χ = -0.0522 eV⁻¹, U = 3.834 eV
Eu (atom 33 and its equivalents): n₀ = 7.0060, χ₀ = -0.0052 eV⁻¹, χ = -0.0052 eV⁻¹, U = 1.280 eV
Eu (atom 34 and its equivalents): n₀ = 7.0061, χ₀ = -0.0052 eV⁻¹, χ = -0.0052 eV⁻¹, U = 1.293 eV
Eu (atom 35 and its equivalents): n₀ = 7.0060, χ₀ = -0.0052 eV⁻¹, χ = -0.0051 eV⁻¹, U = 0.940 eV

Mean energy of the shell's filled levels (eV), polymorph F3, and the U at which r²SCAN+U meets HSE06: U in + (HSE06 − at U in) / (at U in + 1 − at U in)
element  measured from                       HSE06  at U in  at U in + 1  U (eV)
Eu       the mean of the filled Cl p levels  4.24   3.564    3.073        2.62

Our DFT code, linear response in r²SCAN+U, polymorph F3, in the lowest state of the search below, with U in = Co 3.83 eV, Eu 2.62 eV, Mn 2.77 eV, cell repeated 1×1×1
Crystal: 36 atoms, lattice volume = 964.556 Å³
Mn (atom 24 and its equivalents): n₀ = 5.2080, χ₀ = -0.0549 eV⁻¹, χ = -0.0473 eV⁻¹, U = 2.926 eV
Mn (atom 25 and its equivalents): n₀ = 5.2088, χ₀ = -0.0551 eV⁻¹, χ = -0.0474 eV⁻¹, U = 2.933 eV
Co (atom 26 and its equivalents): n₀ = 7.2009, χ₀ = -0.0671 eV⁻¹, χ = -0.0533 eV⁻¹, U = 3.849 eV
Eu (atom 33 and its equivalents): n₀ = 7.0054, χ₀ = -0.0069 eV⁻¹, χ = -0.0068 eV⁻¹, U = 1.951 eV
Eu (atom 34 and its equivalents): n₀ = 7.0055, χ₀ = -0.0069 eV⁻¹, χ = -0.0068 eV⁻¹, U = 1.921 eV
Eu (atom 35 and its equivalents): n₀ = 7.0054, χ₀ = -0.0068 eV⁻¹, χ = -0.0067 eV⁻¹, U = 1.587 eV

Mean energy of the shell's filled levels (eV), polymorph F3, and the U at which r²SCAN+U meets HSE06: U in + (HSE06 − at U in) / (at U in + 1 − at U in)
element  measured from                       HSE06  at U in  at U in + 1  U (eV)
Eu       the mean of the filled Cl p levels  4.24   4.235    3.926        2.6

U by element, polymorph F3. The U used comes from the state before the last search, as the mean over that element's sites, and the last column is how far it moves when recalculated in that search's lowest state
element  U used (eV)  from              change (eV)
Co       3.83         linear response   0.02
Eu       2.62         matched to HSE06  -0.02
Mn       2.77         linear response   0.16

Occupation-matrix control in r²SCAN+U, polymorph F3, Mn with 5 electrons: 5 of 5 starts converged (the shell has 1 high-spin filling), and the lowest 5 are listed
start                        above lowest (eV an ion)  gap (eV)  moments (μB)
↑ z2 xz yz x2-y2 xy, ↓ none  0.0000                    1.11      Mn +4.43,+4.43 Co +2.71 Eu |m| 6.87 to 6.87
↑ z2 xz yz x2-y2, ↓ x2-y2    0.0000                    1.11      Mn +4.43,+4.43 Co +2.71 Eu |m| 6.87 to 6.87
↑ z2 xz yz x2-y2, ↓ z2       0.0000                    1.10      Mn +4.43,+4.43 Co +2.71 Eu |m| 6.87 to 6.87
↑ z2 xz x2-y2, ↓ z2 x2-y2    0.0000                    1.10      Mn +4.43,+4.43 Co +2.71 Eu |m| 6.87 to 6.87
↑ z2 yz x2-y2, ↓ z2 x2-y2    3.0123                    0.20      Mn +2.72,+4.43 Co -2.70 Eu |m| 1.03 to 6.87

Occupation-matrix control in r²SCAN+U, polymorph F3, Co with 7 electrons: 12 of 12 starts converged (the shell has 10 high-spin fillings), and the lowest 10 are listed
start                            above lowest (eV an ion)  gap (eV)  moments (μB)
↑ z2 xz yz x2-y2 xy, ↓ z2 x2-y2  0.0000                    1.11      Mn +4.43,+4.43 Co +2.71 Eu |m| 6.87 to 6.87
↑ z2 xz yz x2-y2, ↓ z2 xz x2-y2  0.0000                    1.11      Mn +4.43,+4.43 Co +2.71 Eu |m| 6.87 to 6.87
↑ z2 xz yz x2-y2, ↓ z2 yz x2-y2  0.0002                    1.11      Mn +4.43,+4.43 Co +2.71 Eu |m| 6.87 to 6.87
↑ z2 xz yz x2-y2 xy, ↓ x2-y2 xy  0.0003                    1.11      Mn +4.43,+4.43 Co +2.71 Eu |m| 6.87 to 6.87
↑ z2 xz yz x2-y2 xy, ↓ xz x2-y2  0.3090                    0.93      Mn +4.43,+4.43 Co +2.74 Eu |m| 6.87 to 6.87
↑ z2 xz yz x2-y2 xy, ↓ yz x2-y2  0.3090                    0.93      Mn +4.43,+4.43 Co +2.74 Eu |m| 6.87 to 6.87
↑ z2 xz yz x2-y2 xy, ↓ z2 xz     0.3092                    0.93      Mn +4.43,+4.43 Co +2.74 Eu |m| 6.87 to 6.87
↑ z2 xz yz x2-y2 xy, ↓ z2 yz     0.3092                    0.93      Mn +4.43,+4.43 Co +2.74 Eu |m| 6.87 to 6.87
↑ z2 xz yz x2-y2 xy, ↓ z2 xy     0.3163                    0.93      Mn +4.43,+4.43 Co +2.74 Eu |m| 6.87 to 6.87
↑ z2 xz yz x2-y2 xy, ↓ xz yz     0.8631                    0.16      Mn +4.43,+4.43 Co +2.74 Eu |m| 6.86 to 6.87

Occupation-matrix control in r²SCAN+U, polymorph F3, Eu with 7 electrons: 1 of 1 starts converged (its two orbital bases give 1 distinct high-spin filling), and the lowest 1 are listed
start                                              above lowest (eV an ion)  gap (eV)  moments (μB)
↑ x3 y3 z3 x(y2-z2) y(z2-x2) z(x2-y2) xyz, ↓ none  0.0000                    1.11      Mn +4.43,+4.43 Co +2.71 Eu |m| 6.87 to 6.87

U-ramping in r²SCAN+U, polymorph F3
share of U  E (eV)        gap (eV)
0           -86703.23323  0.047
0.1         -86703.01656  0.051
0.2         -86702.80811  0.057
0.4         -86702.42357  0.077
0.6         -86702.1124   0.165
0.8         -86701.85122  0.617
1           -86701.6051   1.108

The routes to the ground state at that U, polymorph F3. Each is named for its start, which the run is free to leave. The fillings tried have the nominal charge's count of electrons, or one within an electron of it. Where none of them beat the state that the search began with, an element's lowest filling is that state's
route                          E (eV)       gap (eV)  moments (μB)
lowest of all                  -86701.6051  1.108     Mn +4.43,+4.43 Co +2.71 Eu +6.87,+6.87,+6.87
each element's lowest filling  -86701.6051  1.108     Mn +4.43,+4.43 Co +2.71 Eu +6.87,+6.87,+6.87
Our code's search              -86701.6051  1.109     Mn +4.43,+4.43 Co +2.71 Eu +6.87,+6.87,+6.87
U-ramping                      -86701.6051  1.108     Mn +4.43,+4.43 Co +2.71 Eu +6.87,+6.87,+6.87

The state that goes on, after relaxation of the cell and atoms in r²SCAN+U+D4, polymorph F3
state      atoms  volume (Å³ an atom)  space group  E (eV)        gap (eV)  moments (μB)
filling 1  36     27.332               Cm           -86704.62219  1.555     Mn +4.46,+4.46 Co +2.70 Eu +6.88,+6.88,+6.88

The primitive cell to which the supercells and wavevectors below refer, and its spins, polymorph F3
a =  -0.0010  -9.7604  -0.0003  (Å; length 9.760)
b =  -8.4379   4.8793  -0.0157  (Å; length 9.747)
c =   0.0495  -0.0003 -11.9465  (Å; length 11.947)
element  fractional position   moment (μB)
Mn       0.8329 0.6662 0.8319  +4.46
Mn       0.4995 0.9994 0.4995  +4.46
Co       0.1662 0.3329 0.1658  +2.70
Eu       0.6657 0.3320 0.1652  +6.88
Eu       0.9997 0.9999 0.4994  +6.88
Eu       0.3329 0.6664 0.8333  +6.88

Collinear spin orders in r²SCAN+U, polymorph F3: the lowest 14 of 16, each against parallel spins in its own supercell (rows of the matrix on the primitive cell)
supercell    spins   above parallel (meV a primitive cell)  gap (eV)
100/010/001  uuduuu  -1.326                                 1.57
100/010/001  uududu  1.441                                  1.57
100/010/001  uuduud  1.583                                  1.57
100/010/001  ududdu  1.637                                  1.57
100/010/001  ududdd  1.984                                  1.57
100/010/001  uduudu  2.174                                  1.55
100/010/001  ududud  3.166                                  1.57
100/010/001  uduuuu  3.245                                  1.55
100/010/001  uuuddu  3.250                                  1.57
100/010/001  uuudud  3.327                                  1.57
100/010/001  uduuud  3.708                                  1.55
100/010/001  uudddu  3.753                                  1.56
100/010/001  uuddud  3.892                                  1.56
100/010/001  uuuudd  4.383                                  1.55

The order that is called the lowest from here on, polymorph F3
uuduuu in 100/010/001

Heisenberg fit, E = −Σ J s·s′ over pairs of unit spins within 7.8 Å, polymorph F3: 16 orders, rms energy 3.482 meV, rms miss of an order that is left out 0.072 meV
pair   distance (Å)  pairs a cell  J (meV)         error (meV)
Co–Eu  4.87–4.88     4             -0.153          0.004
Co–Mn  6.89–6.91     6             -0.007          0.002
Eu–Eu  6.87–6.87     1             not determined
Eu–Eu  6.89–6.91     8             0.004           0.002
Eu–Mn  4.87–4.89     8             0.414           0.002
Mn–Mn  6.88–6.90     3             -0.006          0.004

Our DFT code, HSE06, polymorph F3, the lowest order, run in supercell 100/010/001
Crystal: 36 atoms, lattice volume = 983.960 Å³
Magnetization: 28.0000 μB (177.0000 up, 149.0000 down)
Absolute magnetization: 34.2711 μB (∫|ρ↑−ρ↓|, with the PAW one-centre terms)
E sigma→0 (E₀):  -86513.371686 eV

Our DFT code, HSE06, polymorph F3, a rival (uuuuuu in 100/010/001), run in supercell 100/010/001
Crystal: 36 atoms, lattice volume = 983.960 Å³
Magnetization: 34.0000 μB (180.0000 up, 146.0000 down)
Absolute magnetization: 34.2751 μB (∫|ρ↑−ρ↓|, with the PAW one-centre terms)
E sigma→0 (E₀):  -86513.370310 eV

That rival above the lowest order, polymorph F3. It is the closest among the orders that fit one supercell with the lowest, kept their moments before the hybrid and differ from it in the fitted pairs' alignments. The hybrid's difference is rounded to a hundredth of a meV
functional  meV a primitive cell
r²SCAN+U    1.326
HSE06       1.380

Classical Monte Carlo on the fitted couplings, without anisotropy, polymorph F3. Those that aren't determined keep the damped fit's own values. The order parameter m is the root of the spins' share in their strongest wavevector, and the other columns are the largest cell's. χ is from the net moment's mean square with nothing subtracted, so in a cell with a net moment it grows with the cell
T (K)  m, 384 spins  m, 864 spins  m, 4800 spins  C (k_B a spin)  χ (μB/T a spin)  net moment / saturation  wavevector
0.622  0.823         0.893         0.886          1.19            2.78e+04         0.746                    0 0 0
0.825  0.807         0.862         0.835          0.98            1.87e+04         0.705                    0 0 0
1.09   0.714         0.810         0.770          1.03            1.22e+04         0.654                    0 0 0
1.45   0.645         0.708         0.716          1.34            8.06e+03         0.614                    0 0 0
1.93   0.572         0.618         0.568          1.28            3.94e+03         0.493                    0 0 0
2.38   0.490         0.406         0.326          1.49            919              0.260                    0 0 0
3.16   0.338         0.255         0.129          1.19            41.2             0.060                    0 0.1 0.125
4.2    0.255         0.185         0.089          0.75            9.52             0.033                    0 0.2 0.125
5.19   0.238         0.166         0.078          0.47            4.22             0.024                    0.1 0.5 0.625

Peaks in that Monte Carlo, polymorph F3
spins  peak of m's variance (K)  maximum of smoothed C (K)  its height (k_B a spin)
384    0.73                      2.95                       1.54
864    2.23                      2.38                       1.45
4800   2.04                      2.75                       1.52
peak of m's variance for 8 sets of couplings drawn from the fit's errors, each cooled through half as many temperatures, 384 spins (K): 0.83, 0.97, 0.77, 0.74, 1.1, 0.83, 0.75, 1.74
their standard deviation (K): 0.34
m at the lowest temperature (0.131 K), from the smallest cell to the largest: 0.970, 0.979, 0.976
the largest cell's strongest wavevector at the 40 temperatures below the peak: 0 0 0 at 40
its highest m there: 0.976

The lowest order after its own relaxation in r²SCAN+U+D4, polymorph F3
state         atoms  volume (Å³ an atom)  space group  E (eV)       gap (eV)  moments (μB)
lowest order  36     27.332               Cm           -86704.6235  1.57      Mn +4.46,+4.46 Co -2.69 Eu +6.88,+6.88,+6.88


Our DFT code, the lowest of the runs with spin–orbit coupling, polymorph F3. Fully relativistic potentials give this energy a zero of its own.
  R²SCAN+U gives a shell that isn't half full too little orbital moment, in an f shell by several times, so its orbital and total
  moments here are unreliable
Magnetization: |M| = 27.9258 μB,  M = (-0.0000, +27.9258, +0.0000) μB
E sigma→0 (E₀):  -86608.990604 eV
--- Hubbard shell moments (per corrected site; Tr N in electrons; μ in μ_B) ---
  shell 0 (Mn): Tr N=5.1976  μ_S=(+0.0000, +4.7683, +0.0000)  μ_L=(-0.0000, +0.0021, +0.0000)  μ=(-0.0000, +4.7704, +0.0000)
  shell 1 (Mn): Tr N=5.1977  μ_S=(-0.0000, +4.7682, -0.0000)  μ_L=(-0.0000, +0.0021, -0.0000)  μ=(-0.0000, +4.7703, -0.0000)
  shell 2 (Co): Tr N=7.2110  μ_S=(-0.0000, -2.7652, -0.0000)  μ_L=(+0.0000, -0.0983, -0.0000)  μ=(+0.0000, -2.8635, -0.0000)
  shell 3 (Eu): Tr N=7.0041  μ_S=(+0.0000, +6.9477, +0.0000)  μ_L=(-0.0000, +0.0059, -0.0000)  μ=(-0.0000, +6.9536, -0.0000)
  shell 4 (Eu): Tr N=7.0047  μ_S=(+0.0000, +6.9486, +0.0000)  μ_L=(-0.0000, +0.0061, -0.0000)  μ=(-0.0000, +6.9547, -0.0000)
  (the other shells' lines are left out)



Our DFT code, high-frequency dielectric tensor by linear response in HSE06, polymorph F3, and the hybrid's share of exact exchange
  2.897   -0.000    0.006
 -0.000    2.890   -0.000
  0.006   -0.000    2.871
3 / trace = 3 / 8.659 = 0.346
Our DFT code warned that the k-mesh looks too coarse for this response.

On the structure relaxed in r2SCAN+EpsX+D4, polymorph F3 (36 atoms, Cm, 27.093 Å³ an atom). The gaps are between the points of a coarse k-mesh, and so are upper limits
method and order                E (eV)        gap (eV)  net moment (μB)  moments (μB)
r2SCAN+EpsX+D4, lowest order    -86688.8271   5.675     28.0             Mn +4.50,+4.50 Co -2.73 Eu +6.92,+6.92,+6.92
r2SCAN+EpsX+D4, parallel spins  -86688.82723  5.679     34.0             Mn +4.50,+4.50 Co +2.73 Eu +6.92,+6.92,+6.92
HSE06+D4, lowest order          -86520.26682  2.353     28.0             Mn +4.43,+4.43 Co -2.66 Eu +6.89,+6.89,+6.89

The lowest order's own cell after that relaxation, and its moments over 0.3 μB, polymorph F3
a =  -0.0005  -9.7252  -0.0004  (Å; length 9.725)
b =  -8.4186   4.8621  -0.0229  (Å; length 9.722)
c =   0.0390  -0.0005 -11.9126  (Å; length 11.913)
element  fractional position   moment (μB)
Mn       0.8329 0.6662 0.8320  +4.50
Mn       0.4995 0.9996 0.4996  +4.50
Co       0.1662 0.3328 0.1659  -2.73
Eu       0.6657 0.3320 0.1653  +6.92
Eu       0.9997 1.0000 0.4993  +6.92
Eu       0.3330 0.6665 0.8331  +6.92

Starting structure, polymorph S970, from a relaxation in r²SCAN+rVV10 that didn't meet its tolerances
atoms  volume (Å³ an atom)
36     24.358
